# Powder patterns and thermal motion: MnV3Pd2F21, polymorph S237

DFT here is VASP in r²SCAN+rVV10.

The nominal charges in MnV3Pd2F21 are Mn +2, V +5, Pd +2 and F -1.

Conventional cell of polymorph S237 at 300 K, from DFT's static cell and the learned potential's expansion by zero-point and thermal motion together
| Space group | a (Å) | b | c | α (°) | β | γ |
| --- | --- | --- | --- | --- | --- | --- |
| P-1 | 8.464 | 10.050 | 11.157 | 66.0 | 69.7 | 66.2 |

Its highest X-ray peaks from 2θ = 3.1° to 70°, simulated for a wavelength of 1.5406 Å and lines 0.12° wide, each given by the reflection that adds the most at its top, and how far the learned potential's own cell would shift that
| h k l | d (Å) | 2θ (°) | Peak's height (highest = 100) | Shift in 2θ (°) |
| --- | --- | --- | --- | --- |
| 0 1 1 | 7.891 | 11.20 | 100 | −0.22 |
| 1 −1 0 | 5.011 | 17.69 | 45 | −0.15 |
| 1 2 0 | 4.414 | 20.10 | 44 | −0.37 |
| 1 0 −2 | 3.789 | 23.46 | 60 | −0.03 |
| 1 3 1 | 3.327 | 26.77 | 45 | −0.69 |
| 3 1 1 | 2.791 | 32.04 | 21 | 0.01 |

Mean square displacements in S237 at 300 K, in the learned potential (Å²)
| F | V | Mn | Pd |
| --- | --- | --- | --- |
| 0.0309 | 0.0182 | 0.0146 | 0.0149 |

Limits and warnings
Texture, absorption, anomalous scattering and diffuse scattering are left out.
The neutron pattern is the nuclei's alone, with no magnetic lines.
In S237 55% of the rms force at 600 K isn't harmonic, so its values at that temperature and above are rough.
For F in S237 42% of the rms force isn't harmonic at 300 K, so that element's motion is rough from there.
No separate long-range electric term is added to the phonons, so the splitting of longitudinal from transverse optical modes is missing at Γ and rough near it.
Fluorescence from Mn would raise the background at this wavelength (copper Kα₁).
